# Thermal expansion and heat capacity: TbPrHf2F14, polymorph S61

The nominal charges in TbPrHf2F14 are Tb +3, Pr +3, Hf +4 and F -1.

Thermal expansion and heat capacity of polymorph S61, from harmonic phonons in the learned potential
| At 300 K | Value | Error bar | The bar covers |
| --- | --- | --- | --- |
| Volume expansion, first order (10⁻⁶/K) | 30.8 | ±2.8 | supercell, mesh and strain; the two theories |
| Volume expansion, quasi-harmonic over volume (10⁻⁶/K) | 33.5 | ±2.8 | the two theories; the fit's range |
| Grüneisen parameter, αBV/Cv | 1.06 | ±0.09 | supercell, mesh and strain; the two theories |
| Cp (J/(K mol of atoms)) | 21.17 | ±0.04 | supercell, mesh and strain; the expansion's bar |
| Vibrational entropy (J/(K mol of atoms)) | 23.19 | ±0.01 | supercell, mesh and strain |
| Static bulk modulus (GPa) | 97.2 | ±0.1 | supercell, mesh and strain |
| Bulk modulus, quasi-harmonic over volume (GPa) | 89.3 | ±1.0 | the fit's range |
| Cp (J/(g K)) | 0.413 | ±0.001 | supercell, mesh and strain; the expansion's bar |
| Debye temperature of the hot limit, from the mean square frequency (K) | 591 | not calculated | nothing |

Linear expansion of S61 at 300 K, to first order (10⁻⁶/K)
| Run | Along a | Along b | Along c | Least principal value | Middle | Greatest |
| --- | --- | --- | --- | --- | --- | --- |
| Main | 17.1 | 8.6 | 4.6 | 2.8 | 10.6 | 17.4 |
| Repeated with other settings | 17.4 | 8.6 | 4.5 | 2.6 | 10.6 | 17.7 |

Against temperature
| T (K) | Volume expansion, first order (10⁻⁶/K) | Volume expansion, quasi-harmonic over volume (10⁻⁶/K) | Cp, first order (J/(g K)) | Bulk modulus, quasi-harmonic over volume (GPa) |
| --- | --- | --- | --- | --- |
| 100 | 14.0 | 15.1 | 0.187 | 93.3 |
| 200 | 25.7 | 27.6 | 0.344 | 91.4 |
| 300 | 30.8 | 33.5 | 0.413 | 89.3 |
| 400 | 33.1 | 36.8 | 0.446 | 87.2 |
| 600 | 34.9 | 40.8 | 0.476 | 82.7 |
| 900 | 35.8 | none | 0.494 | none |

Sources of the error bar on the first-order volume expansion of S61, added in quadrature
| Source | Arithmetic | Change (10⁻⁶/K) |
| --- | --- | --- |
| supercell, mesh and strain | 30.95 − 30.75 | 0.20 |
| the two theories | 33.51 − 30.75 | 2.76 |

Limits and warnings
No bar covers anharmonicity beyond the quasi-harmonic level or the functional's error.
With the force constants interpolated between the supercell's own wave vectors, S61 has imaginary modes down to 0.30i THz, which are left out of any sum that meets them. At q = (0, 1/8, −1/4) in the conventional cell's reciprocal axes, interpolation gives 0.30i THz, and a supercell that holds that wave vector gives 0.48 THz. So that mode is an artefact of the interpolation.
No separate long-range electric term is added to the phonons, so the splitting of longitudinal from transverse optical modes is missing at Γ and rough near it.
Values above room temperature assume that the phase survives.

Wall time and hardware
The relaxation and the phonons at rest, under strain and at each volume, with their tests, in the learned potential, for S61 (36 atoms in the cell): 38 s on one H100 and 20 CPU cores, both shared with up to five other calculations.
